# A search for hops corrected by DFT for S2: SbWS4F

Its self-consistent runs
| Program | Functional | Cutoff (eV) | Cell | Å³/atom | k-points | Energy (eV) | Pressure (GPa) | Largest force (eV/Å) |
| --- | --- | --- | --- | --- | --- | --- | --- | --- |
| VASP | r2scan+rvv10 (charge +1) | 600 | W12Sb12S48F11 | 21.873 | 1 | −1424.03052 | −1.020 | 0.8967 |
| VASP | r2scan+rvv10 (charge +1) | 600 | W12Sb12S48F11 | 21.873 | 1 | −1424.21844 | −0.735 | 0.1717 |
| VASP | r2scan+rvv10 (charge +1) | 600 | W12Sb12S48F11 | 21.873 | 1 | −1424.25292 | −0.708 | 0.0933 |
| VASP | r2scan+rvv10 (charge +1) | 600 | W12Sb12S48F11 | 21.873 | 1 | −1423.94832 | −0.837 | 0.6102 |
| VASP | r2scan+rvv10 (charge +1) | 600 | W12Sb12S48F11 | 21.873 | 1 | −1424.09720 | −0.718 | 0.1584 |
| VASP | r2scan+rvv10 (charge +1) | 600 | W12Sb12S48F11 | 21.873 | 1 | −1423.94966 | −0.899 | 0.8300 |
| VASP | r2scan+rvv10 (charge +1) | 600 | W12Sb12S48F11 | 21.873 | 1 | −1424.09951 | −0.751 | 0.1353 |
| VASP | r2scan+rvv10 (charge +1) | 600 | W12Sb12S48F11 | 21.873 | 1 | −1423.98814 | −0.780 | 0.4882 |
| VASP | r2scan+rvv10 (charge +1) | 600 | W12Sb12S48F11 | 21.873 | 1 | −1424.12101 | −0.751 | 0.1989 |
| VASP | r2scan+rvv10 (charge +1) | 600 | W12Sb12S48F11 | 21.873 | 1 | −1423.72931 | −0.721 | 1.0720 |
| VASP | r2scan+rvv10 (charge +1) | 600 | W12Sb12S48F11 | 21.873 | 1 | −1423.93744 | −0.638 | 0.3012 |
| VASP | r2scan+rvv10 (charge +1) | 600 | W12Sb12S48F11 | 21.873 | 1 | −1423.96736 | −0.624 | 0.0894 |
| VASP | r2scan+rvv10 (charge +1) | 600 | W12Sb12S48F11 | 21.873 | 1 | −1423.96006 | −0.649 | 0.1266 |
| VASP | r2scan+rvv10 (charge +1) | 600 | W12Sb12S48F11 | 21.873 | 1 | −1423.79697 | −0.901 | 0.6628 |
| VASP | r2scan+rvv10 (charge +1) | 600 | W12Sb12S48F11 | 21.873 | 1 | −1423.98209 | −0.625 | 0.2002 |
| VASP | r2scan+rvv10 (charge +1) | 600 | W12Sb12S48F11 | 21.873 | 1 | −1423.99947 | −0.624 | 0.0570 |
| VASP | r2scan+rvv10 (charge +1) | 600 | W12Sb12S48F11 | 21.873 | 1 | −1424.02165 | −0.614 | 0.1601 |
| VASP | r2scan+rvv10 (charge +1) | 600 | W12Sb12S48F11 | 21.873 | 1 | −1423.86907 | −0.952 | 0.7802 |
| VASP | r2scan+rvv10 (charge +1) | 600 | W12Sb12S48F11 | 21.873 | 1 | −1424.04838 | −0.784 | 0.2924 |
| VASP | r2scan+rvv10 (charge +1) | 600 | W12Sb12S48F11 | 21.873 | 1 | −1424.07701 | −0.747 | 0.0969 |
| VASP | r2scan+rvv10 (charge +1) | 600 | W12Sb12S48F11 | 21.873 | 1 | −1424.07523 | −0.757 | 0.2486 |
| VASP | r2scan+rvv10 (charge +1) | 600 | W12Sb12S48F11 | 21.873 | 1 | −1423.86957 | −0.908 | 1.2506 |
| VASP | r2scan+rvv10 (charge +1) | 600 | W12Sb12S48F11 | 21.873 | 1 | −1424.07392 | −0.772 | 0.4961 |
| VASP | r2scan+rvv10 (charge +1) | 600 | W12Sb12S48F11 | 21.873 | 1 | −1424.09966 | −0.762 | 0.1235 |
| VASP | r2scan+rvv10 (charge +1) | 600 | W12Sb12S48F11 | 21.873 | 1 | −1424.08975 | −0.786 | 0.3090 |
| VASP | r2scan+rvv10 (charge +1) | 600 | W12Sb12S48F11 | 21.873 | 1 | −1423.99749 | −0.794 | 0.3585 |
| VASP | r2scan+rvv10 (charge +1) | 600 | W12Sb12S48F11 | 21.873 | 1 | −1424.10963 | −0.752 | 0.2181 |
| VASP | r2scan+rvv10 (charge +1) | 600 | W12Sb12S48F11 | 21.873 | 1 | −1424.12612 | −0.742 | 0.0623 |
